# The study of a defect for S1: Se4Si3Cl4

Its self-consistent runs, the preliminary ones and those for corrections included. Energies and band edges depend on the cutoff and k-points, and different programs and functionals share no zero. A gap that is reported also takes in k-points off these meshes
| Program | Functional | Cutoff (eV) | Cell | Å³/atom | k-points | Energy (eV) | Band edges on its mesh (eV) | Pressure (GPa) | Largest force (eV/Å) |
| --- | --- | --- | --- | --- | --- | --- | --- | --- | --- |
| Our DFT code | r2scan+rvv10 | 500 | Si6Se8Cl8 | 27.720 | 10 | −56329.35491 | 3.1159 6.1272 | −0.001 | 0.0488 |
| Our DFT code | r2scan+rvv10 | 500 | Si6Se8Cl8 | 27.531 | 10 | −56329.36023 | 3.1891 6.1422 | 0.000 | 0.0002 |
| Our DFT code | r2scan+rvv10 | 500 | Si6Se8Cl8 | 27.531 | 31 | −56329.36104 | 3.2138 6.1412 | −0.000 | 0.0010 |
| Our DFT code | r2scan (the frozen core as stored) | 500 | Si6Se8Cl8 | 27.531 | 10 | −56348.08408 | 3.1997 6.1721 | 0.523 | 0.0667 |
| Our DFT code | r2scan (the frozen core as stored) | 500 | Si6Se8Cl8 | 27.531 | 31 | −56348.08484 | 3.2240 6.1709 | 0.522 | 0.0666 |
| Our DFT code | r2scan (the frozen core as stored) | 500 | Si6Se8Cl8 | 27.531 | 31 | −56348.08484 | 3.2240 6.1709 |  |  |
| Our DFT code | hse06 (the frozen core as stored) | 500 | Si6Se8Cl8 | 27.531 | 6 | −56241.74473 | 2.8222 6.3837 |  |  |
| Our DFT code | r2scan (the frozen core as stored) | 500 | Si6Se8Cl8 | 27.531 | 20 | −56348.08472 | 3.2043 6.2333 | 0.522 | 0.0666 |
| VASP | r2scan | 330 | Si6Se8Cl8 | 27.531 | 20 | −235.82722 |  | 0.450 | 0.0953 |
| VASP | r2scan+rvv10 | 330 | Si6Se8Cl8 | 27.531 | 20 | −232.19145 |  | −0.082 | 0.0455 |
| Our DFT code | r2scan | 500 | Si6Se8Cl8 | 27.531 | 10 | −56348.09668 | 3.2038 6.1804 | 0.592 | 0.0490 |
| Our DFT code | r2scan | 500 | Si6Se8Cl8 | 27.531 | 31 | −56348.09744 | 3.2280 6.1793 | 0.591 | 0.0483 |
| Our DFT code | r2scan | 500 | Si6Se8Cl8 | 27.531 | 10 | −56348.09668 | 3.2038 6.1804 |  |  |
| VASP | r2scan+rvv10 | 330 | As2 | 28.398 | 133 | −29.13874 |  | −0.431 | 0.1249 |
| VASP | r2scan+rvv10 | 330 | Se3 | 29.201 | 38 | −42.45090 |  | −0.682 | 0.0596 |
| VASP | r2scan+rvv10 | 330 | Si2 | 20.168 | 22 | −17.40249 |  | −0.730 | 0.0000 |
| Our DFT code | r2scan+rvv10 (spin) | 500 | Si4Cl16 | 35.023 | 8 | −19908.50470 | −2.1457 4.1202 | −0.725 | 0.0626 |
| Our DFT code | r2scan+rvv10 | 500 | Si4Cl16 | 27.359 | 6 | −19908.99155 | −0.2159 5.9998 | −0.027 | 0.0396 |
| Our DFT code | r2scan+rvv10 | 500 | Si4Cl16 | 27.384 | 6 | −19908.99242 | −0.2630 5.9954 | 0.002 | 0.0054 |
| Our DFT code | r2scan+rvv10 | 500 | Si4Cl16 | 27.384 | 28 | −19908.99274 | −0.2353 5.9953 | 0.002 | 0.0054 |
| Our DFT code | r2scan+rvv10 (spin) | 500 | Si4Se8 | 28.550 | 14 | −46374.91010 | 3.8923 6.7499 | −0.644 | 0.0565 |
| Our DFT code | r2scan+rvv10 | 500 | Si4Se8 | 26.751 | 9 | −46374.98345 | 4.6663 7.4174 | −0.075 | 0.0312 |
| Our DFT code | r2scan+rvv10 | 500 | Si4Se8 | 26.598 | 9 | −46374.98595 | 4.7342 7.4700 | −0.007 | 0.0026 |
| Our DFT code | r2scan+rvv10 | 500 | Si4Se8 | 26.598 | 44 | −46374.98987 | 4.7450 7.3357 | −0.010 | 0.0036 |
| Our DFT code | r2scan+rvv10 (spin) | 500 | Si12As12 | 24.660 | 9 | −66025.72304 | 5.5628 7.3933 | −0.756 | 0.1085 |
| Our DFT code | r2scan+rvv10 | 500 | Si12As12 | 23.027 | 9 | −66025.89030 | 6.5881 8.1913 | −0.021 | 0.0266 |
| Our DFT code | r2scan+rvv10 | 500 | Si12As12 | 23.012 | 9 | −66025.89140 | 6.6041 8.1987 | 0.009 | 0.0038 |
| Our DFT code | r2scan+rvv10 | 500 | Si12As12 | 23.012 | 26 | −66025.90022 | 6.6038 8.1986 | 0.011 | 0.0063 |
| Our DFT code | r2scan+rvv10 (spin) | 500 | Si8As8Se8 | 27.057 | 8 | −87837.14672 | 4.8192 7.2836 | −0.789 | 0.0830 |
| Our DFT code | r2scan+rvv10 | 500 | Si8As8Se8 | 24.513 | 6 | −87837.48499 | 6.0527 8.4038 | −0.002 | 0.0105 |
| Our DFT code | r2scan+rvv10 | 500 | Si8As8Se8 | 24.513 | 6 | −87837.48628 | 6.0445 8.3719 | −0.007 | 0.0175 |
| Our DFT code | r2scan+rvv10 | 500 | Si8As8Se8 | 24.529 | 6 | −87837.48674 | 6.0417 8.3635 | 0.005 | 0.0095 |
| Our DFT code | r2scan+rvv10 | 500 | Si8As8Se8 | 24.529 | 22 | −87837.48429 | 6.0416 8.3529 | −0.005 | 0.0127 |

Its other runs
| Program | Run | Functional | Cutoff or basis | Atoms | k-mesh | Charge | Energy (eV) | Levels round the gap (eV) |
| --- | --- | --- | --- | --- | --- | --- | --- | --- |
| VASP | supercell | pbesol | 300 eV | 66 | one point |  | −294.97430 | 1.365 1.390 4.087 4.244 |
| VASP | supercell | pbesol | 300 eV | 66 | one point | -1 | −292.14117 | 1.670 2.537 4.166 4.351 |
| VASP | supercell | pbesol | 300 eV | 66 | one point | -1 | −292.11466 | 1.619 2.573 4.177 4.365 |
| VASP | supercell | pbesol | 300 eV | 66 | one point | -1 | −292.14022 | 1.629 2.592 4.180 4.356 |
| VASP | supercell | pbesol | 300 eV | 66 | one point | +1 | −296.57616 | 1.314 1.325 2.576 3.553 |
| VASP | supercell | pbesol | 300 eV | 66 | one point | +1 | −296.57599 | 1.318 1.329 2.548 3.578 |
| VASP | supercell | pbesol | 300 eV | 66 | one point | +1 | −296.57743 | 1.313 1.326 2.559 3.567 |
| VASP | supercell | pbesol | 300 eV | 66 | one point | -1 | −292.14101 | 1.669 2.542 4.169 4.351 |
| VASP | supercell | pbesol | 300 eV | 66 | one point |  | −294.56435 | 1.457 1.631 4.086 4.222; 1.413 1.478 2.340 4.096 |
| VASP | supercell | pbesol | 300 eV | 66 | one point |  | −294.56494 | 1.447 1.635 4.085 4.228; 1.409 1.467 2.343 4.096 |
| VASP | supercell | pbesol | 300 eV | 66 | one point |  | −294.56453 | 1.453 1.627 4.085 4.228; 1.410 1.474 2.341 4.096 |
| VASP | supercell | r2scan+rvv10 | 330 eV | 66 | one point |  | −696.53460 | 1.112 1.131 4.254 4.455 |
| VASP | supercell | r2scan+rvv10 | 330 eV | 66 | one point | -1 | −692.88673 | 1.442 2.424 4.338 4.560 |
| VASP | supercell | r2scan+rvv10 | 330 eV | 66 | one point | +1 | −696.86841 | 1.060 1.076 2.416 3.722 |
| VASP | supercell | r2scan+rvv10 | 330 eV | 66 | one point |  | −695.31296 | 1.193 1.274 4.256 4.442; 1.160 1.214 2.516 4.267 |
| VASP | supercell | pbesol | 300 eV | 66 | one point |  | −294.97095 | 1.359 1.386 4.080 4.239 |
